# Piezoelectricity, polarisation and second harmonics: Yb4Pb3Se3N12, polymorph S17

The nominal charges in Yb4Pb3Se3N12 are Yb +3, Pb +4, Se +4 and N -3.

Settings, polymorph S17 of Yb4Pb3Se3N12
Our DFT code, 500 eV, 0 K, no spin–orbit coupling; structure and forces: r²SCAN+rVV10 with a Hubbard U of 5.63 eV on Yb; field response: HSE06
U of 5.63 eV on Yb: the same as in the magnetic calculations, where it is calculated by linear response but marked as unsettled
collinear spins, 2.0 μB in the cell: opposed moments (3 Yb up, 1 Yb down); the magnetic calculations found this polymorph's lowest order in another arrangement of its atoms, so it isn't used here
error bars cover: the Born charges and frequencies, but not the strained cells' k-mesh, cutoff or step; for any second harmonics, the program's bound; never the functional's error or temperature
not calculated: domains, averaging over orderings

Piezoelectric stress tensor e (C/m²), atoms held, polymorph S17 of Yb4Pb3Se3N12, point group 1, single domain
   xx      yy      zz      yz      xz      xy
x  -0.001  0.000   0.000   0.001   0.100   -0.017
y  -0.025  -0.007  0.010   -0.046  -0.002  0.000
z  0.036   -0.017  -0.025  0.000   0.000   0.005
with the atoms free: undefined
modes within their noise of zero: 42 cm⁻¹ (A)

Polarisation, linear in the Born charges, from the nearest centrosymmetric arrangement in the cell
largest shift: 0.93 Å
polarisation: undefined, no reference near enough

Static second-harmonic coefficients
not calculated

Wall time and hardware
Our DFT code, r²SCAN+rVV10+U with spin, the stress and forces of a strained cell: 22 atoms (P1 at rest), 10×9×2 k-points, 500 eV, 116 s (median of 12 runs) on one NVIDIA H100 GPU
